# Thermal conductivity of the lattice: CeV3SbF20, polymorph S37

The nominal charges in CeV3SbF20 are Ce +3, V +4, Sb +5 and F -1.

Thermal conductivity of the lattice of polymorph S37, from three-phonon and isotope scattering in the learned potential (phono3py, relaxation times, with the terms between branches)
| T (K) | Mean over directions (W/(m K)) | Share from coherence between branches |
| --- | --- | --- |
| 100 | 0.464 | 36% |
| 200 | 0.479 | 64% |
| 300 | 0.528 | 76% |
| 600 | 0.627 | 88% |
| 900 | 0.693 | 92% |

At 300 K, in W/(m K)
| Mean | Error bar | Along a | Along b | Along c | Mean with 30 nm grains |
| --- | --- | --- | --- | --- | --- |
| 0.53 | ±0.08 | 0.627 | 0.427 | 0.516 | 0.519 |

Sources of the error bar of S37, added in quadrature
| Source | Arithmetic | Change (W/(m K)) |
| --- | --- | --- |
| Mesh, carried on to an endless one | (0.528 − 0.505)/(∛(84/40) − 1) | 0.082 |
| Range of the constants | 0.504 − 0.505 | −0.001 |

Diffusivity κ/C and effusivity √(κC) of S37, from the mean conductivity and the harmonic heat capacity
| T (K) | κ (W/(m K)) | C (MJ/(m³ K)) | Diffusivity (mm²/s) | Effusivity (W √s/(m² K)) |
| --- | --- | --- | --- | --- |
| 100 | 0.464 | 1.18 | 0.393 | 740 |
| 300 | 0.528 | 2.31 | 0.229 | 1100 |
| 600 | 0.627 | 2.69 | 0.233 | 1300 |

The modes of S37 at 300 K, with medians weighted by the heat carried as particles
| Median frequency (THz) | Speed (km/s) | Lifetime (ps) | Mean free path (nm) |
| --- | --- | --- | --- |
| 1.6 | 0.95 | 1.1 | 0.82 |

Anharmonicity of S37
| T (K) | Width ÷ frequency, capped at 100%, mean by heat capacity | Heat capacity in overdamped modes | Anharmonic share of the rms force |
| --- | --- | --- | --- |
| 100 | 2.6% | 0.0% | 25% |
| 300 | 6.1% | 0.0% | 40% |
| 600 | 11.3% | 0.0% | 58% |

Limits and warnings
The bar is the mean's alone, and covers the mesh and the range of the third-order constants, but those constants weren't tested against DFT for S37. It doesn't cover the harmonic supercell's size, four-phonon scattering, the shift of frequencies with temperature or defects, which may matter more.
The formula for the coherence counts beating within one layer, chain or molecular unit as flow, even where no force joins that unit to the next. So it can overstate the conductivity across weak bonds, and with it the mean, which the bar doesn't cover.
The potential has no spins, so magnetic order, its heat capacity and its coupling to the lattice are left out.
In S37 58% of the rms force at 600 K isn't harmonic, so its values at that temperature and above are rough.
For F in S37 44% of the rms force isn't harmonic at 300 K, so that element's motion is rough from there.
No separate long-range electric term is added to the phonons, so the splitting of longitudinal from transverse optical modes is missing at Γ and rough near it.
The values are for a perfect crystal, and assume that the phase survives at each temperature.

Wall time and hardware
The test of anharmonicity, the third-order constants and phono3py's three runs, in the learned potential, for S37 (50 atoms in the cell): 881 s on one H100 and 20 CPU cores, both shared with up to five other calculations.




Further known sources of error: the mesh of k-points or wave vectors.